# The linear electro-optic effect: YScAl16Hg2O28, polymorph F2

The nominal charges in YScAl16Hg2O28 are Y +3, Sc +3, Al +3, Hg +1 and O -2.

The state of this polymorph that was run is F2-1.

The modes are from r²SCAN+rVV10, and the response to a field from r²SCAN, in our DFT code.

A field changes the inverse of ε∞ by r times the field, which is the linear electro-optic effect. In a field too fast for the crystal to change its shape, r has two parts. The electrons' is −4d/n⁴ along a principal axis, from the second-harmonic tensor d that was calculated with the piezoelectricity. In pm/V, with the light's pairs xx, yy, zz, yz, xz and xy as rows and the field along x, y and z as columns, it is:

```
-0.126  -0.491  -0.134
 0.297  -0.537   0.239
-0.226   0.165  -0.368
-0.071   0.265   0.153
-0.132  -0.094  -0.235
-0.414   0.344  -0.083
```

The ions' part comes from modes that both carry a dipole p and have a Raman tensor R. A field E moves the mode by p·E/ω², which changes ε∞ by 4πR/V times that. The dipoles and tensors are those calculated for the infrared and Raman spectra. Each mode gives the following to r₂₁, the largest entry of the whole, and to its own largest entry, in pm/V:

| cm⁻¹ | Symmetry | Size of p (e/√amu) | Size of R (Å²/√amu) | To r₂₁ | Its largest |
| --- | --- | --- | --- | --- | --- |
| 27.8 | A | 0.1286 | 1.129 | 5.6896 | 5.6896 |
| 49.0 | A | 0.1376 | 1.035 | 0.6732 | 1.3584 |
| 59.9 | A | 0.1253 | 0.637 | -0.1971 | 0.5144 |
| 62.9 | A | 0.1698 | 0.512 | 0.1495 | 0.6097 |
| 83.0 | A | 0.2792 | 0.353 | 0.0293 | 0.4527 |
| 97.0 | A | 0.3477 | 0.257 | -0.1301 | 0.2290 |
| 120.4 | A | 0.3073 | 0.958 | 0.6887 | 0.6887 |
| 126.9 | A | 0.0471 | 0.297 | 0.0012 | 0.0295 |
| 139.0 | A | 0.0508 | 0.812 | 0.0436 | 0.0708 |
| 151.5 | A | 0.2698 | 1.182 | 0.4651 | 0.4651 |
| 161.6 | A | 0.2143 | 2.619 | -0.6554 | 0.7533 |
| 170.8 | A | 0.2310 | 0.442 | 0.0213 | 0.0841 |
| 175.0 | A | 0.3949 | 1.312 | 0.6871 | 0.6871 |
| 181.1 | A | 0.3400 | 0.758 | -0.0329 | 0.3586 |
| 197.6 | A | 0.1512 | 0.512 | 0.0091 | 0.0663 |
| 200.2 | A | 0.4642 | 0.403 | 0.0311 | 0.0866 |
| 212.6 | A | 0.2256 | 0.596 | 0.0306 | 0.1304 |
| 219.3 | A | 0.3697 | 0.356 | -0.0176 | 0.0709 |
| 226.7 | A | 0.3875 | 0.461 | -0.0120 | 0.0788 |
| 232.3 | A | 0.3141 | 1.165 | 0.0742 | 0.2799 |
| 237.3 | A | 0.4624 | 0.410 | 0.0593 | 0.0908 |
| 240.6 | A | 0.3812 | 1.441 | 0.1528 | 0.3800 |
| 245.4 | A | 0.1151 | 0.652 | 0.0342 | 0.0365 |
| 251.5 | A | 0.3771 | 0.486 | 0.0088 | 0.1079 |
| 255.7 | A | 0.5099 | 0.720 | 0.2346 | 0.2346 |
| 263.4 | A | 0.2687 | 0.565 | -0.0082 | 0.0758 |
| 268.8 | A | 0.4596 | 0.535 | 0.1077 | 0.1077 |
| 273.4 | A | 0.2841 | 0.771 | -0.0328 | 0.0938 |
| 274.5 | A | 0.2971 | 0.606 | 0.0285 | 0.0903 |
| 278.3 | A | 0.2508 | 0.461 | 0.0262 | 0.0463 |
| 282.8 | A | 0.2170 | 0.230 | -0.0240 | 0.0240 |
| 283.4 | A | 0.2579 | 0.991 | 0.0750 | 0.1181 |
| 287.0 | A | 0.1902 | 0.624 | -0.0310 | 0.0364 |
| 289.7 | A | 0.5232 | 0.750 | 0.1857 | 0.1857 |
| 298.2 | A | 0.1959 | 0.406 | -0.0062 | 0.0192 |
| 301.8 | A | 0.2111 | 1.181 | -0.1020 | 0.1020 |
| 307.6 | A | 0.1424 | 0.476 | 0.0191 | 0.0191 |
| 316.7 | A | 0.4522 | 0.689 | -0.0089 | 0.0977 |
| 318.2 | A | 0.3288 | 0.299 | 0.0374 | 0.0374 |
| 320.9 | A | 0.4398 | 0.274 | 0.0036 | 0.0320 |
| 326.5 | A | 0.5816 | 1.382 | 0.3381 | 0.3381 |
| 328.2 | A | 0.4405 | 0.342 | 0.0111 | 0.0350 |
| 330.0 | A | 0.5361 | 1.078 | -0.0844 | 0.1323 |
| 339.3 | A | 0.6890 | 0.897 | -0.0478 | 0.2413 |
| 341.4 | A | 0.3029 | 0.322 | 0.0131 | 0.0161 |
| 343.5 | A | 0.6291 | 0.482 | -0.0053 | 0.1216 |
| 351.8 | A | 0.4316 | 1.163 | -0.1487 | 0.1487 |
| 353.5 | A | 0.4129 | 0.986 | 0.0032 | 0.1397 |
| 357.9 | A | 0.3877 | 0.612 | 0.0634 | 0.0634 |
| 365.8 | A | 0.3234 | 0.479 | -0.0299 | 0.0340 |
| 369.6 | A | 0.5258 | 0.934 | -0.0975 | 0.0975 |
| 373.3 | A | 0.6845 | 0.745 | 0.0728 | 0.1104 |
| 383.8 | A | 0.7576 | 0.760 | -0.1125 | 0.1375 |
| 384.3 | A | 0.2439 | 0.653 | -0.0032 | 0.0360 |
| 385.7 | A | 0.3112 | 0.205 | 0.0050 | 0.0091 |
| 392.8 | A | 0.3590 | 0.757 | 0.0251 | 0.0646 |
| 397.1 | A | 0.2140 | 0.749 | -0.0022 | 0.0385 |
| 402.4 | A | 0.8910 | 0.327 | -0.0001 | 0.0826 |
| 407.5 | A | 0.3069 | 0.359 | 0.0059 | 0.0185 |
| 410.3 | A | 1.0713 | 0.882 | 0.0606 | 0.2243 |
| 414.7 | A | 0.6976 | 0.530 | -0.0519 | 0.0521 |
| 417.8 | A | 0.5673 | 0.331 | -0.0004 | 0.0570 |
| 422.4 | A | 0.4732 | 1.472 | 0.0534 | 0.1705 |
| 429.5 | A | 0.3418 | 0.974 | -0.0237 | 0.0529 |
| 432.7 | A | 0.4307 | 0.940 | 0.0727 | 0.0727 |
| 433.5 | A | 0.7585 | 0.558 | 0.0378 | 0.0887 |
| 444.2 | A | 0.3956 | 0.968 | -0.0010 | 0.0800 |
| 447.4 | A | 0.3560 | 0.599 | -0.0097 | 0.0340 |
| 450.7 | A | 0.4096 | 0.983 | -0.0433 | 0.0433 |
| 452.5 | A | 0.3460 | 0.933 | 0.0247 | 0.0441 |
| 452.9 | A | 0.8851 | 0.624 | -0.0504 | 0.0504 |
| 458.8 | A | 0.8357 | 0.696 | 0.0352 | 0.0785 |
| 465.5 | A | 0.2894 | 1.932 | -0.0584 | 0.0947 |
| 467.1 | A | 0.5275 | 1.897 | -0.0831 | 0.1644 |
| 471.7 | A | 0.3823 | 0.408 | -0.0018 | 0.0201 |
| 475.5 | A | 0.7044 | 1.370 | -0.0210 | 0.1635 |
| 484.4 | A | 0.3820 | 0.518 | -0.0032 | 0.0215 |
| 487.4 | A | 0.7591 | 0.787 | -0.0144 | 0.0719 |
| 492.8 | A | 0.5238 | 1.021 | 0.0502 | 0.0592 |
| 496.3 | A | 0.6825 | 0.646 | 0.0260 | 0.0498 |
| 499.1 | A | 0.3292 | 1.383 | -0.0482 | 0.0548 |
| 502.8 | A | 0.2473 | 1.213 | 0.0424 | 0.0424 |
| 509.6 | A | 0.3464 | 0.825 | 0.0384 | 0.0384 |
| 519.3 | A | 0.6984 | 0.536 | 0.0130 | 0.0343 |
| 521.9 | A | 0.9108 | 3.581 | -0.0523 | 0.4639 |
| 525.7 | A | 0.4633 | 1.039 | 0.0149 | 0.0732 |
| 529.8 | A | 0.3679 | 2.017 | -0.0909 | 0.0909 |
| 535.0 | A | 0.7559 | 2.071 | -0.0392 | 0.2446 |
| 537.1 | A | 0.4044 | 1.149 | 0.0571 | 0.0571 |
| 539.2 | A | 0.9168 | 0.445 | 0.0026 | 0.0451 |
| 549.0 | A | 0.2702 | 0.695 | 0.0233 | 0.0233 |
| 549.9 | A | 0.4552 | 1.206 | -0.0226 | 0.0775 |
| 554.0 | A | 0.4482 | 0.666 | -0.0249 | 0.0249 |
| 568.8 | A | 0.6557 | 0.468 | 0.0037 | 0.0286 |
| 569.6 | A | 1.0656 | 0.149 | 0.0022 | 0.0118 |
| 573.5 | A | 0.2571 | 0.646 | -0.0107 | 0.0141 |
| 576.7 | A | 0.8536 | 1.050 | 0.0826 | 0.0826 |
| 581.0 | A | 0.7277 | 0.544 | 0.0053 | 0.0312 |
| 590.8 | A | 0.7320 | 0.286 | -0.0014 | 0.0165 |
| 593.8 | A | 0.1933 | 0.674 | -0.0093 | 0.0098 |
| 598.6 | A | 0.3247 | 1.347 | 0.0014 | 0.0451 |
| 605.9 | A | 0.4304 | 0.464 | 0.0139 | 0.0139 |
| 610.3 | A | 1.7104 | 0.632 | -0.0196 | 0.0834 |
| 610.9 | A | 1.2863 | 0.627 | -0.0457 | 0.0499 |
| 619.9 | A | 0.8231 | 0.321 | 0.0066 | 0.0230 |
| 633.5 | A | 0.4493 | 0.247 | 0.0014 | 0.0091 |
| 635.0 | A | 0.7790 | 0.785 | 0.0168 | 0.0459 |
| 645.7 | A | 0.8094 | 0.199 | 0.0014 | 0.0078 |
| 652.9 | A | 0.5348 | 1.302 | 0.0468 | 0.0468 |
| 659.0 | A | 0.5791 | 0.368 | -0.0040 | 0.0131 |
| 663.3 | A | 0.4430 | 0.631 | 0.0145 | 0.0224 |
| 665.7 | A | 0.1964 | 0.499 | -0.0031 | 0.0055 |
| 670.5 | A | 0.3166 | 0.362 | 0.0003 | 0.0088 |
| 678.1 | A | 0.8130 | 0.638 | -0.0174 | 0.0245 |
| 688.1 | A | 0.5568 | 0.682 | -0.0129 | 0.0156 |
| 695.1 | A | 0.4561 | 0.484 | 0.0145 | 0.0145 |
| 700.3 | A | 0.6527 | 0.383 | -0.0102 | 0.0152 |
| 703.3 | A | 0.4187 | 0.506 | -0.0016 | 0.0169 |
| 713.3 | A | 0.2336 | 0.386 | -0.0013 | 0.0054 |
| 716.2 | A | 0.8571 | 0.970 | -0.0313 | 0.0417 |
| 725.0 | A | 0.4094 | 0.492 | -0.0018 | 0.0112 |
| 729.5 | A | 0.6356 | 0.321 | 0.0022 | 0.0162 |
| 734.7 | A | 0.3546 | 0.418 | -0.0004 | 0.0074 |
| 735.3 | A | 0.3425 | 0.484 | -0.0009 | 0.0075 |
| 745.8 | A | 0.4055 | 0.914 | -0.0068 | 0.0211 |
| 750.2 | A | 0.6474 | 0.996 | -0.0198 | 0.0375 |
| 753.3 | A | 0.9055 | 1.102 | 0.0083 | 0.0358 |
| 763.8 | A | 0.4924 | 0.543 | -0.0004 | 0.0156 |
| 769.7 | A | 0.3522 | 0.276 | 0.0015 | 0.0038 |
| 773.2 | A | 0.2073 | 0.438 | -0.0034 | 0.0034 |
| 783.4 | A | 0.5768 | 1.238 | -0.0045 | 0.0625 |
| 791.8 | A | 0.3806 | 0.772 | -0.0067 | 0.0147 |
| 797.2 | A | 0.6282 | 0.489 | -0.0077 | 0.0077 |
| 803.3 | A | 0.4015 | 0.346 | 0.0025 | 0.0054 |
| 822.8 | A | 0.0423 | 1.081 | 0.0013 | 0.0013 |
| 829.9 | A | 0.4856 | 0.695 | 0.0117 | 0.0141 |
| 839.8 | A | 0.4673 | 0.646 | -0.0067 | 0.0093 |
| 847.4 | A | 0.3809 | 0.801 | 0.0036 | 0.0125 |
| 857.8 | A | 0.5026 | 1.390 | 0.0049 | 0.0432 |
| 870.9 | A | 0.5395 | 0.644 | -0.0063 | 0.0132 |
| 922.3 | A | 0.4781 | 2.506 | -0.0007 | 0.0509 |

Together with the electrons' part, the tensor at zero strain is:

```
 1.469  -0.248  -1.756
 8.535   3.242  -6.368
 2.260   1.893  -4.048
-0.836  -0.662   0.902
 0.252  -0.081  -1.282
-3.879  -0.105   1.934
```

So r₂₁ is 0.297 from the electrons plus 8.239 from the ions, or 8.535 pm/V. The estimate for d gives an error under 0.001, an error of 0.0653 Å² in each atom's Raman slopes 0.053, the tests of the frequencies 0.053 and the error of ε∞ 0.080, which is 0.110 in quadrature. A slow field also strains the crystal, which adds a part that isn't included. The light's frequency is taken as zero.

The error bars are numerical, and rounded up. They leave out the functional's own error, which is usually the larger, and all effects of temperature.
